# Phonons of FeCo in DFT: Zn5Fe5Co5Br24O3

Calculated with VASP (r²SCAN+rVV10) and phonopy.

## The displacements

| Run | Atom | Displacement (Å) | Energy above the undisplaced cell (meV) | Restoring force over displacement (eV/Å²) | Electronic steps |
| --- | --- | --- | --- | --- | --- |
| 1 | Fe 1 | 0.0133 −0.0067 −0.0133 | 2.35 | 12.547 | 37 |
| 2 | Co 21 | 0.0133 −0.0067 −0.0133 | 2.41 | 12.775 | 41 |
| 3 | Fe 1 | −0.0133 0.0067 0.0133 | 2.38 | 12.608 | 30 |
| 4 | Co 21 | −0.0133 0.0067 0.0133 | 2.40 | 12.691 | 33 |

## The run that the report quotes

```
DAV:  35    -0.592381947217E+03   -0.25463E-04   -0.17747E-06 40744   0.242E-02    0.124E-02
DAV:  36    -0.592381966336E+03   -0.19119E-04   -0.18504E-06 40896   0.232E-02    0.541E-03
DAV:  37    -0.592381976153E+03   -0.98173E-05   -0.16081E-06 40608   0.200E-02    0.838E-03
DAV:  38    -0.592381981233E+03   -0.50791E-05   -0.13238E-06 40456   0.170E-02    0.980E-03
DAV:  39    -0.592381984042E+03   -0.28097E-05   -0.11719E-06 40376   0.169E-02    0.108E-02
DAV:  40    -0.592381979853E+03    0.41895E-05   -0.99142E-07 40320   0.139E-02    0.792E-03
DAV:  41    -0.592381978976E+03    0.87661E-06   -0.87966E-07 40280   0.139E-02
   1 F= -.59238198E+03 E0= -.59234746E+03  d E =-.690415E-01  mag=    96.4988
```

```
  FREE ENERGIE OF THE ION-ELECTRON SYSTEM (eV)
  ---------------------------------------------------
  free  energy   TOTEN  =      -592.38197898 eV

  energy  without entropy=     -592.31293749  energy(sigma->0) =     -592.34745823
 POSITION                                       TOTAL-FORCE (eV/Angst)
 -----------------------------------------------------------------------------------
      0.00000      0.00000      0.00000        -0.002336     -0.007726     -0.009727
      2.82752      0.00000      0.00000         0.033824     -0.031798     -0.033673
      5.65503      0.00000      0.00000        -0.000713     -0.000347      0.000778
      8.48255      0.00000      0.00000        -0.000317     -0.000759      0.000285
     11.31007      2.82752     -0.00000         0.009631     -0.007366      0.001459
      8.48255     -0.00000     -5.65503         0.021387      0.015829     -0.021297
      5.65503      2.82752     -0.00000        -0.000499      0.000612      0.000347
      8.48255      2.82752     -0.00000        -0.000873      0.000806     -0.000256
     11.31007      5.65503     -0.00000        -0.000919      0.001118     -0.000655
      8.48255      2.82752     -5.65503         0.000136      0.000324     -0.000122
     11.31007      2.82752     -5.65503         0.019757      0.014587     -0.019504
      8.48255      5.65503     -0.00000         0.009840     -0.007226      0.002388
      5.65503      2.82752      2.82752        -0.000482     -0.000185      0.000216
      8.48255      2.82752      2.82752        -0.000894     -0.000063      0.000843
      5.65503      0.00000     -2.82752         0.030520     -0.029181     -0.030178
      8.48255      0.00000     -2.82752        -0.001388     -0.007639     -0.009204
      5.65503      2.82752     -2.82752        -0.000486      0.000898     -0.000024
      8.48255      2.82752     -2.82752         0.000343      0.000691     -0.000223
     11.31007      2.82752     -2.82752        -0.000044     -0.000389      0.001498
      8.48255      5.65503      2.82752        -0.000476     -0.000057      0.001743
      7.08213     -1.42043     -4.25461        -0.171207      0.084912      0.169575
      4.24128      1.41376      1.41376         0.019001     -0.000478     -0.000762
      7.06879      1.41376      1.41376         0.000411      0.000512      0.000428
      9.89631      1.41376      1.41376         0.017974     -0.000370     -0.000979
      7.06879      1.41376     -4.24128         0.000812     -0.009078     -0.000795
      9.89631      1.41376     -4.24128         0.002068      0.002270     -0.001482
      7.06879      4.24128      1.41376        -0.000388      0.000988     -0.000516
      9.89631      4.24128      1.41376         0.002092     -0.002294      0.000387
      7.06879      4.24128     -4.24128        -0.000412     -0.001856     -0.001089
      9.89631      4.24128     -4.24128         0.004401     -0.002565     -0.004498
     12.72383      4.24128     -4.24128         0.000929     -0.000360     -0.018125
      9.89631      7.06879      1.41376        -0.000495     -0.000706     -0.000049
      7.06879      4.24128      4.24128         0.000719     -0.000574     -0.019051
      4.24128      1.41376     -1.41376         0.004696     -0.002317     -0.004535
      7.06879      1.41376     -1.41376        -0.000370     -0.001544     -0.001074
      9.89631      1.41376     -1.41376        -0.000924     -0.000403     -0.000034
      7.06879      4.24128     -1.41376         0.000970     -0.009483     -0.000961
      9.89631      4.24128     -1.41376         0.002022     -0.002233      0.000698
     12.72383      4.24128     -1.41376        -0.000487      0.000958     -0.000296
      9.89631      1.41376     -7.06879         0.002176      0.002492     -0.001531
 -----------------------------------------------------------------------------------
    total drift:                               -0.001046      0.000278      0.000102
```

## Frequencies at the wave vectors that the supercell holds, in THz

(0.250, 0.100, −0.300): 4.49 5.27 7.29 7.83 8.17 9.17

(0.000, −0.400, 0.200): 5.27 5.78 7.24 7.25 8.44 9.35

(−0.500, −0.400, 0.200): 6.12 6.27 6.91 7.17 9.22 9.29

(0.250, 0.500, 0.500): 6.56 6.56 7.01 7.39 9.15 9.15

(−0.500, −0.000, 0.000): 6.62 6.62 6.74 6.74 8.18 9.27
